# Self-consistent phonons for S1: LuGa2W3

Its self-consistent runs, the preliminary ones and those for corrections included. Energies and band edges depend on the cutoff and k-points, and different programs and functionals share no zero
| Program | Functional | Cutoff (eV) | Cell | Å³/atom | k-points | Energy (eV) | Pressure (GPa) | Largest force (eV/Å) |
| --- | --- | --- | --- | --- | --- | --- | --- | --- |
| Our DFT code | r2scan+rvv10 | 500 | Lu4W12Ga8 | 17.092 | 10 | −214016.48479 | −0.013 | 0.1071 |
| Our DFT code | r2scan+rvv10 | 500 | Lu4W12Ga8 | 17.083 | 33 | −214016.55146 | 0.005 | 0.0023 |
| Our DFT code | r2scan+rvv10 | 500 | Lu4W12Ga8 | 17.083 | 72 | −214016.53933 | −0.001 | 0.0530 |
| Our DFT code | r2scan+rvv10 | 500 | Lu4W12Ga8 | 17.083 | 32 | −214016.53785 | 0.005 | 0.0486 |
| Our DFT code | r2scan+rvv10 | 500 | Lu8W24Ga16 | 17.202 | 16 | −428030.67249 | 0.057 | 2.2309 |
| Our DFT code | r2scan+rvv10 | 500 | Lu8W24Ga16 | 17.202 | 16 | −428031.31570 | −0.268 | 2.0651 |
| Our DFT code | r2scan+rvv10 | 500 | Lu8W24Ga16 | 17.202 | 16 | −428030.92082 | −0.771 | 2.1394 |
| Our DFT code | r2scan+rvv10 | 500 | Lu8W24Ga16 | 17.202 | 16 | −428031.20812 | −0.243 | 2.6164 |
| Our DFT code | r2scan+rvv10 | 500 | Lu8W24Ga16 | 17.202 | 16 | −428030.83142 | 0.058 | 2.4334 |
| Our DFT code | r2scan+rvv10 | 500 | Lu8W24Ga16 | 17.202 | 16 | −428031.17626 | −0.620 | 2.1754 |
| Our DFT code | r2scan+rvv10 | 500 | Lu8W24Ga16 | 17.202 | 16 | −428030.70682 | 0.345 | 1.9605 |
| Our DFT code | r2scan+rvv10 | 500 | Lu8W24Ga16 | 17.202 | 16 | −428031.30903 | −0.581 | 1.7256 |
| Our DFT code | r2scan+rvv10 | 500 | Lu8W24Ga16 | 17.202 | 16 | −428031.22419 | −0.054 | 2.0594 |
| Our DFT code | r2scan+rvv10 | 500 | Lu8W24Ga16 | 17.202 | 16 | −428031.55702 | −0.401 | 1.9883 |
| Our DFT code | r2scan+rvv10 | 500 | Lu8W24Ga16 | 17.202 | 16 | −428031.25192 | −0.142 | 1.8023 |
| Our DFT code | r2scan+rvv10 | 500 | Lu8W24Ga16 | 17.202 | 16 | −428030.61091 | −0.182 | 2.9822 |
| Our DFT code | r2scan+rvv10 | 500 | Lu8W24Ga16 | 17.202 | 16 | −428031.02755 | −0.735 | 1.8141 |
| Our DFT code | r2scan+rvv10 | 500 | Lu8W24Ga16 | 17.202 | 16 | −428030.79237 | −0.314 | 2.7457 |
